# A search for the first reaction for S2: Zr5Po4F12

Its self-consistent runs, the preliminary ones and those for corrections included. Energies and band edges depend on the cutoff and k-points, and different programs and functionals share no zero. More runs aren't shown, and the results use them
| Program | Functional | Cutoff (eV) | Cell | Å³/atom | k-points | Energy (eV) | Pressure (GPa) | Largest force (eV/Å) |
| --- | --- | --- | --- | --- | --- | --- | --- | --- |
| VASP | r2scan+rvv10 (spin) | 500 | Zr4F16 | 12.027 | 11 | −224.07133 |  | 0.0439 |
| VASP | r2scan+rvv10 | 600 | Zr4F16 | 11.858 | 6 | −224.08646 | −0.092 | 0.0165 |
| VASP | r2scan+rvv10 | 600 | Zr4F16 | 11.858 | 32 | −224.08628 | −0.094 | 0.0166 |
| VASP | r2scan+rvv10 | 600 | O1H2 | 650.000 | 1 | −15.06425 | −0.002 | 0.0013 |
| VASP | r2scan+rvv10 | 600 | O1H2 | 650.000 | 1 | −15.06427 | −0.002 | 0.0012 |
| VASP | r2scan+rvv10 (spin) | 500 | H24O12 | 7.553 | 6 | −189.25167 |  | 0.1471 |
| VASP | r2scan+rvv10 | 600 | H24O12 | 7.623 | 6 | −189.36414 | 0.038 | 0.0126 |
| VASP | r2scan+rvv10 | 600 | H24O12 | 7.623 | 16 | −189.36403 | −0.232 | 0.0126 |
| VASP | r2scan+rvv10 (spin) | 500 | H24O12 | 7.799 | 6 | −189.14530 |  | 0.1302 |
| VASP | r2scan+rvv10 | 600 | H24O12 | 7.701 | 6 | −189.29033 | 0.054 | 0.0072 |
| VASP | r2scan+rvv10 | 600 | H24O12 | 7.701 | 18 | −189.29000 | −0.189 | 0.0077 |
| VASP | r2scan+rvv10 (spin) | 500 | H8O4 | 6.227 | 12 | −63.04217 |  | 0.1829 |
| VASP | r2scan+rvv10 | 600 | H8O4 | 6.064 | 12 | −63.09340 | 0.126 | 0.0226 |
| VASP | r2scan+rvv10 | 600 | H8O4 | 6.064 | 40 | −63.09294 | −0.169 | 0.0225 |
| VASP | r2scan+rvv10 (spin) | 500 | Zr4O8 | 11.830 | 14 | −189.12728 |  | 0.0606 |
| VASP | r2scan+rvv10 | 600 | Zr4O8 | 11.688 | 10 | −189.20289 | 0.127 | 0.0070 |
| VASP | r2scan+rvv10 | 600 | Zr4O8 | 11.688 | 50 | −189.20403 | 0.124 | 0.0074 |
